# Phonons of S27 in DFT: RbMg2Tl4HgI10

Calculated with VASP (r²SCAN+rVV10) and phonopy.

## The displacements

| Run | Atom | Displacement (Å) | Energy above the undisplaced cell (meV) | Restoring force over displacement (eV/Å²) | Electronic steps |
| --- | --- | --- | --- | --- | --- |
| 1 | Mg 1 | 0.0125 −0.0156 0.0000 | 1.34 | 6.015 | 15 |
| 2 | Mg 1 | 0.0125 0.0156 0.0000 | 0.86 | 5.266 | 40 |
| 3 | Mg 1 | 0.0000 0.0000 0.0200 | 0.72 | 4.834 | 17 |
| 4 | Rb 5 | 0.0077 −0.0097 0.0157 | 0.19 | 0.956 | 16 |
| 5 | Rb 6 | 0.0077 −0.0097 0.0157 | 0.19 | 0.922 | 16 |
| 6 | I 7 | 0.0125 −0.0156 0.0000 | 0.42 | 2.246 | 40 |
| 7 | I 7 | 0.0125 0.0156 0.0000 | 0.69 | 2.284 | 16 |
| 8 | I 7 | 0.0000 0.0000 0.0200 | −1.00 | 3.740 | 40 |
| 9 | I 8 | 0.0125 −0.0156 0.0000 | 1.49 | 1.282 | 19 |
| 10 | I 8 | 0.0125 0.0156 0.0000 | 1.40 | 5.613 | 14 |
| 11 | I 8 | 0.0000 0.0000 0.0200 | 0.57 | 0.756 | 40 |
| 12 | I 9 | 0.0125 −0.0156 0.0000 | −0.79 | 1.407 | 16 |
| 13 | I 9 | 0.0125 0.0156 0.0000 | 0.81 | 4.833 | 17 |
| 14 | I 9 | 0.0000 0.0000 0.0200 | −0.16 | 1.208 | 17 |
| 15 | I 10 | 0.0125 −0.0156 0.0000 | 0.63 | 2.088 | 14 |
| 16 | I 10 | 0.0125 0.0156 0.0000 | 0.34 | 2.202 | 16 |
| 17 | I 10 | 0.0000 0.0000 0.0200 | −3.02 | 3.679 | 14 |
| 18 | I 11 | 0.0125 −0.0156 0.0000 | 0.22 | 1.204 | 14 |
| 19 | I 11 | 0.0000 0.0000 0.0200 | 0.42 | 2.100 | 16 |
| 20 | I 12 | 0.0125 −0.0156 0.0000 | 0.33 | 4.431 | 17 |
| 21 | I 12 | 0.0000 0.0000 0.0200 | 0.30 | 1.546 | 19 |
| 22 | Hg 27 | 0.0125 −0.0156 0.0000 | 2.37 | 9.529 | 16 |
| 23 | Hg 27 | 0.0000 0.0000 0.0200 | 0.21 | 1.033 | 14 |
| 24 | Tl 29 | 0.0125 −0.0156 0.0000 | −0.74 | 1.335 | 19 |
| 25 | Tl 29 | 0.0125 0.0156 0.0000 | −0.80 | 1.401 | 14 |
| 26 | Tl 29 | 0.0000 0.0000 0.0200 | 0.20 | 0.725 | 17 |
| 27 | Tl 33 | 0.0077 −0.0097 0.0157 | 3.86 | 1.109 | 15 |
| 28 | Tl 33 | 0.0125 0.0156 0.0000 | 0.23 | 1.133 | 15 |
| 29 | Tl 34 | 0.0077 −0.0097 0.0157 | 3.50 | 1.122 | 17 |
| 30 | Tl 34 | 0.0125 0.0156 0.0000 | 0.19 | 0.932 | 17 |
| 31 | Mg 1 | −0.0125 0.0156 0.0000 | 1.03 | 5.830 | 14 |
| 32 | Mg 1 | −0.0125 −0.0156 0.0000 | 1.31 | 5.574 | 40 |
| 33 | Mg 1 | 0.0000 0.0000 −0.0200 | 1.21 | 4.830 | 20 |
| 34 | Rb 5 | −0.0077 0.0097 −0.0157 | 0.19 | 0.959 | 14 |
| 35 | Rb 6 | −0.0077 0.0097 −0.0157 | 0.18 | 0.928 | 16 |
| 36 | I 7 | −0.0125 0.0156 0.0000 | 0.47 | 2.237 | 40 |
| 37 | I 7 | −0.0125 −0.0156 0.0000 | 0.23 | 2.303 | 19 |
| 38 | I 7 | 0.0000 0.0000 −0.0200 | 2.46 | 3.589 | 40 |
| 39 | I 8 | −0.0125 0.0156 0.0000 | −0.97 | 1.293 | 17 |
| 40 | I 8 | −0.0125 −0.0156 0.0000 | 0.79 | 5.345 | 18 |
| 41 | I 8 | 0.0000 0.0000 −0.0200 | −0.27 | 0.760 | 40 |
| 42 | I 9 | −0.0125 0.0156 0.0000 | 1.36 | 1.426 | 15 |
| 43 | I 9 | −0.0125 −0.0156 0.0000 | 1.17 | 5.091 | 14 |
| 44 | I 9 | 0.0000 0.0000 −0.0200 | 0.64 | 1.191 | 14 |
| 45 | I 10 | −0.0125 0.0156 0.0000 | 0.21 | 2.085 | 14 |
| 46 | I 10 | −0.0125 −0.0156 0.0000 | 0.55 | 2.220 | 14 |
| 47 | I 10 | 0.0000 0.0000 −0.0200 | 4.47 | 3.519 | 14 |
| 48 | I 11 | −0.0125 0.0156 0.0000 | 0.27 | 1.209 | 14 |
| 49 | I 12 | −0.0125 0.0156 0.0000 | 1.49 | 4.636 | 18 |
| 50 | Hg 27 | −0.0125 0.0156 0.0000 | 1.40 | 9.332 | 14 |
| 51 | Tl 29 | −0.0125 0.0156 0.0000 | 1.27 | 1.321 | 16 |
| 52 | Tl 29 | −0.0125 −0.0156 0.0000 | 1.36 | 1.402 | 15 |
| 53 | Tl 29 | 0.0000 0.0000 −0.0200 | 0.07 | 0.726 | 16 |
| 54 | Tl 33 | −0.0077 0.0097 −0.0157 | −3.39 | 1.136 | 14 |
| 55 | Tl 34 | −0.0077 0.0097 −0.0157 | −3.05 | 1.090 | 16 |
| 56 | I 11 | 0.0000 0.0000 −0.0200 | 0.42 | 2.099 | 16 |
| 57 | I 12 | 0.0000 0.0000 −0.0200 | 0.31 | 1.540 | 16 |
| 58 | Hg 27 | 0.0000 0.0000 −0.0200 | 0.20 | 1.028 | 15 |
| 59 | Tl 33 | −0.0125 −0.0156 0.0000 | 0.23 | 1.129 | 15 |
| 60 | Tl 34 | −0.0125 −0.0156 0.0000 | 0.19 | 0.931 | 16 |

## The run that the report quotes

```
DAV:  10    -0.108726622531E+04   -0.58433E-04   -0.36037E-04   704   0.556E-02    0.994E-02
DAV:  11    -0.108726627356E+04   -0.48248E-04   -0.13631E-04   616   0.467E-02    0.377E-01
DAV:  12    -0.108726626948E+04    0.40757E-05   -0.50610E-05   632   0.318E-02    0.248E-01
DAV:  13    -0.108726628513E+04   -0.15650E-04   -0.62733E-05   528   0.193E-02    0.105E-01
DAV:  14    -0.108726627839E+04    0.67372E-05   -0.10954E-05   480   0.149E-02    0.647E-02
DAV:  15    -0.108726627531E+04    0.30840E-05   -0.36961E-06   376   0.884E-03    0.492E-02
DAV:  16    -0.108726627504E+04    0.26661E-06   -0.80568E-06   440   0.950E-03
   1 F= -.10872663E+04 E0= -.10872663E+04  d E =-.322185E-65
```

```
  FREE ENERGIE OF THE ION-ELECTRON SYSTEM (eV)
  ---------------------------------------------------
  free  energy   TOTEN  =     -1087.26627504 eV

  energy  without entropy=    -1087.26627504  energy(sigma->0) =    -1087.26627504
 POSITION                                       TOTAL-FORCE (eV/Angst)
 -----------------------------------------------------------------------------------
      9.87621     -0.00750      3.19882         0.004085      0.008997      0.014983
      9.87621      0.00750     10.08481         0.003619     -0.011516     -0.013482
      3.19312      0.00750      3.19882        -0.001578     -0.010043      0.012518
      3.19312     -0.00750     10.08481        -0.004406      0.013581     -0.010267
      0.00000      0.00000      6.64181         0.000224     -0.000226      0.000157
      6.53467      0.00000      6.64181        -0.000342      0.000192     -0.000406
      9.85470      1.77285      1.17484        -0.008401     -0.008189      0.084377
      7.68073      6.39785      9.94104        -0.060406      0.029476     -0.021381
      5.33712      1.70127      3.32342         0.050284     -0.029218      0.018105
      9.84064     -1.64227      7.88946        -0.004506      0.009490      0.187265
      6.53467     -3.99860      6.64181        -0.000399     -0.001313     -0.000636
      6.53467     -4.03107      0.00000        -0.003600     -0.030256      0.000626
      6.53467      3.99860      6.64181         0.000508      0.001292     -0.000226
      6.53467      4.03107      0.00000         0.001910     -0.047550     -0.000605
      7.73221      1.70127      9.96021        -0.049891     -0.029429     -0.018575
      5.38860      6.39785      3.34258         0.060425      0.030495      0.021133
      5.33712     -1.70127      9.96021         0.051239      0.028631     -0.018922
      7.68073     -6.39785      3.34258        -0.061950     -0.029683      0.020997
      5.38860     -6.39785      9.94104         0.061120     -0.029941     -0.020714
      3.22869     -1.64227      5.39416         0.004412      0.008888     -0.187314
      3.21463      1.77285     12.10878         0.011587     -0.008478     -0.088327
      7.73221     -1.70127      3.32342        -0.050503      0.029397      0.020104
      3.21463     -1.77285      1.17484         0.011160      0.008040      0.086208
      3.22869      1.64227      7.88946         0.004137     -0.009045      0.186555
      9.85470     -1.77285     12.10878        -0.007896      0.007712     -0.086466
      9.84064      1.64227      5.39416        -0.003952     -0.009370     -0.188000
      6.54715      1.28089      0.00000        -0.010536      0.265432      0.001363
      6.53467     -1.29651      0.00000         0.002904     -0.185325      0.000009
      5.11954      4.06691      9.80893         0.084356      0.001652     -0.000967
      7.94979      4.06691      3.47469        -0.085795      0.002490      0.003026
      7.94979     -4.06691      9.80893        -0.082782     -0.003329     -0.004255
      5.11954     -4.06691      3.47469         0.083708     -0.001816      0.005850
      3.26733     -4.08756     11.82768        -0.004521      0.001273     -0.232493
      3.26733      4.08756      5.32022         0.001067     -0.000506     -0.208077
      3.26733      4.08756      1.45594         0.005224     -0.002323      0.230385
      3.26733     -4.08756      7.96340        -0.000506      0.000518      0.207451
 -----------------------------------------------------------------------------------
    total drift:                               -0.000621     -0.000014     -0.000264
```
